# Phonons of SrCl2 in DFT: Sr6Eu3Mn2CoCl24

Calculated with VASP (r²SCAN+rVV10) and phonopy.

## The displacements

| Run | Atom | Displacement (Å) | Energy above the undisplaced cell (meV) | Restoring force over displacement (eV/Å²) | Electronic steps |
| --- | --- | --- | --- | --- | --- |
| 1 | Cl 1 | −0.0128 −0.0153 0.0000 | 0.62 | 2.592 | 8 |
| 2 | Cl 1 | 0.0128 0.0000 −0.0153 | 0.62 | 3.253 | 8 |
| 3 | Cl 17 | −0.0128 −0.0153 0.0000 | 0.93 | 4.226 | 8 |
| 4 | Cl 17 | 0.0128 0.0000 −0.0153 | 0.50 | 4.557 | 8 |
| 5 | Sr 33 | −0.0128 −0.0153 0.0000 | 0.90 | 4.193 | 8 |
| 6 | Sr 33 | 0.0128 0.0000 −0.0153 | 0.80 | 3.463 | 8 |
| 7 | Cl 1 | 0.0128 0.0153 0.0000 | 0.49 | 2.668 | 8 |
| 8 | Cl 1 | −0.0128 0.0000 0.0153 | 0.73 | 3.365 | 8 |
| 9 | Cl 17 | 0.0128 0.0153 0.0000 | 0.82 | 4.253 | 8 |
| 10 | Cl 17 | −0.0128 0.0000 0.0153 | 1.32 | 4.446 | 8 |
| 11 | Sr 33 | 0.0128 0.0153 0.0000 | 0.83 | 4.170 | 8 |
| 12 | Sr 33 | −0.0128 0.0000 0.0153 | 0.59 | 3.415 | 8 |

## The run that the report quotes

```
DAV:   2    -0.636220069924E+03   -0.16715E-01   -0.22740E-01   624   0.106E+00    0.145E+01
DAV:   3    -0.636225817791E+03   -0.57479E-02   -0.45474E-02   584   0.558E-01    0.110E+00
DAV:   4    -0.636226234599E+03   -0.41681E-03   -0.47959E-03   560   0.166E-01    0.806E-01
DAV:   5    -0.636226353049E+03   -0.11845E-03   -0.58162E-04   632   0.582E-02    0.109E-01
DAV:   6    -0.636226389762E+03   -0.36713E-04   -0.42428E-05   560   0.164E-02    0.549E-02
DAV:   7    -0.636226405103E+03   -0.15341E-04   -0.13541E-05   544   0.102E-02    0.715E-03
DAV:   8    -0.636226405716E+03   -0.61259E-06   -0.55995E-07   352   0.183E-03
   1 F= -.63622641E+03 E0= -.63622641E+03  d E =-.980721E-26
```

```
  FREE ENERGIE OF THE ION-ELECTRON SYSTEM (eV)
  ---------------------------------------------------
  free  energy   TOTEN  =      -636.22640572 eV

  energy  without entropy=     -636.22640572  energy(sigma->0) =     -636.22640572
 POSITION                                       TOTAL-FORCE (eV/Angst)
 -----------------------------------------------------------------------------------
      7.34297     -3.37209      2.98975         0.013812     -0.009395      0.001281
     -0.17885     -7.86820     -5.98408         0.006040     -0.000945      0.001805
     -0.17885     -3.37209      2.98975         0.006040      0.000945      0.001805
     -0.17885     -7.86820      2.98975         0.013812      0.009395      0.001281
      7.70068     -1.12403     -2.98975        -0.004087     -0.000000     -0.002300
      7.70068     -5.62014     -2.98975        -0.005378      0.000061     -0.001553
      7.70068     -1.12403      5.98408        -0.006413     -0.000000      0.000207
      0.17885     -5.62014     -2.98975        -0.005378     -0.000061     -0.001553
      3.58206     -3.37209      1.49717         0.001929     -0.004172     -0.003590
      3.58206     -7.86820      1.49717         0.005896     -0.000291     -0.001943
      3.58206     -3.37209     -7.47666         0.005896      0.000291     -0.001943
     -3.93977     -7.86820      1.49717         0.001929      0.004172     -0.003590
     11.46159     -1.12403     -1.49717        -0.003214     -0.000000     -0.005826
      3.93977     -5.62014      7.47666        -0.005529      0.000934      0.000729
      3.93977     -1.12403     -1.49717        -0.006782     -0.000000     -0.000203
      3.93977     -5.62014     -1.49717        -0.005529     -0.000934      0.000729
      4.85277     -1.12403      3.82729        -0.046959     -0.000000      0.052470
      4.83993     -5.62014      3.84262         0.004076      0.000295     -0.022782
      4.83993     -1.12403     -5.13121         0.004593     -0.000000     -0.023849
      4.83993     -5.62014     -5.13121         0.004076     -0.000295     -0.022782
      2.68190     -3.37209      5.13121         0.004851      0.011214      0.019060
      2.68190     -7.86820      5.13121        -0.003946      0.000270      0.023816
      2.68190     -3.37209     -3.84262        -0.003946     -0.000270      0.023816
      2.68190     -7.86820     -3.84262         0.004851     -0.011214      0.019060
      1.07901     -1.12403      0.64429         0.003520     -0.000000      0.024744
      1.07901     -5.62014      0.64429         0.004113      0.000169      0.022941
      8.60084     -1.12403      0.64429         0.006521     -0.000000      0.022237
      8.60084     -5.62014      0.64429         0.004113     -0.000169      0.022941
     -1.07901     -3.37209     -0.64429        -0.004586      0.000390     -0.024241
     -1.07901     -7.86820     -0.64429        -0.003295      0.001873     -0.025330
      6.44281     -3.37209     -0.64429        -0.003295     -0.001873     -0.025330
      6.44281     -7.86820     -0.64429        -0.004586     -0.000390     -0.024241
      5.65083     -3.37209      5.52568         0.002956      0.005762      0.000514
     -1.87100     -7.86820     -3.44815         0.001384     -0.000267      0.009538
      5.65083     -3.37209     -3.44815         0.001384      0.000267      0.009538
     -1.87100     -7.86820      5.52568         0.002956     -0.005762      0.000514
      9.39283     -1.12403     -5.52568         0.011107     -0.000000     -0.011559
      1.87100     -5.62014      3.44815        -0.003258     -0.002537     -0.010724
      9.39283     -1.12403      3.44815        -0.004842     -0.000000     -0.009453
      1.87100     -5.62014     -5.52568        -0.003258      0.002537     -0.010724
      9.41174     -3.37209     -1.03877        -0.000080     -0.000743     -0.005454
     -5.63192     -7.86820     -1.03877         0.003464     -0.000233     -0.007815
      1.88991     -3.37209     -1.03877         0.003464      0.000233     -0.007815
      1.88991     -7.86820     -1.03877        -0.000080      0.000743     -0.005454
      5.63192     -1.12403      1.03877         0.007493     -0.000000     -0.026492
      5.63192     -5.62014      1.03877        -0.002029      0.002161      0.008892
     13.15374     -1.12403      1.03877        -0.001779     -0.000000      0.009732
     -1.88991     -5.62014      1.03877        -0.002029     -0.002161      0.008892
 -----------------------------------------------------------------------------------
    total drift:                               -0.000109     -0.000006     -0.000101
```

## Frequencies at the wave vectors that the supercell holds, in THz

(0.250, 0.500, 0.500): 1.65 1.65 1.81 1.81 2.19 2.19 2.20 2.20 2.95 2.95 3.09 3.09 3.64 3.64 3.85 3.85 4.06 4.06 4.20 4.20 4.46 4.46 4.74 4.74 5.30 5.30 5.72 5.72 6.08 6.08 6.57 6.57 6.65 6.65 6.83 6.83

(0.500, 0.000, 0.000): 1.82 1.82 2.08 2.08 2.29 2.29 2.55 2.55 3.06 3.06 3.16 3.16 3.66 3.66 3.88 3.88 4.06 4.06 4.13 4.13 4.25 4.25 4.76 4.76 5.21 5.21 5.56 5.56 6.24 6.24 6.39 6.39 6.62 6.62 6.65 6.65

Further known sources of error: the phonons' missing dipole–dipole term.
